# Thermal expansion and heat capacity: TaVAu2O6, polymorph S6

The nominal charges in TaVAu2O6 are Ta +5, V +5, Au +1 and O -2.

Thermal expansion and heat capacity of polymorph S6, from harmonic phonons in the learned potential
| At 300 K | Value | Error bar | The bar covers |
| --- | --- | --- | --- |
| Volume expansion, first order (10⁻⁶/K) | 27.7 | ±0.2 | supercell, mesh and strain; the two theories |
| Grüneisen parameter, αBV/Cv | 0.68 | ±0.01 | supercell, mesh and strain; the two theories |
| Cp (J/(K mol of atoms)) | 19.26 | ±0.01 | supercell, mesh and strain; the expansion's bar |
| Vibrational entropy (J/(K mol of atoms)) | 23.63 | ±0.01 | supercell, mesh and strain |
| Static bulk modulus (GPa) | 58.9 | ±0.1 | supercell, mesh and strain |
| Cp (J/(g K)) | 0.267 | ±0.001 | supercell, mesh and strain; the expansion's bar |
| Debye temperature of the hot limit, from the mean square frequency (K) | 816 | not calculated | nothing |

Linear expansion of S6 at 300 K, to first order (10⁻⁶/K)
| Run | Along a | Along b | Along c | Least principal value | Middle | Greatest |
| --- | --- | --- | --- | --- | --- | --- |
| Main | −1.6 | 2.5 | 27.0 | −1.8 | 2.5 | 27.0 |
| Repeated with other settings | −1.6 | 2.5 | 26.8 | −1.8 | 2.5 | 26.8 |

Against temperature
| T (K) | Volume expansion, first order (10⁻⁶/K) | Volume expansion, quasi-harmonic over volume (10⁻⁶/K) | Cp, first order (J/(g K)) | Bulk modulus, quasi-harmonic over volume (GPa) |
| --- | --- | --- | --- | --- |
| 100 | 20.8 | 20.5 | 0.136 | 58.1 |
| 200 | 25.6 | 25.4 | 0.221 | 57.0 |
| 300 | 27.7 | none | 0.267 | none |
| 400 | 28.7 | none | 0.294 | none |
| 600 | 29.6 | none | 0.321 | none |
| 900 | 30.0 | none | 0.338 | none |

Sources of the error bar on the first-order volume expansion of S6, added in quadrature
| Source | Arithmetic | Change (10⁻⁶/K) |
| --- | --- | --- |
| supercell, mesh and strain | 27.55 − 27.69 | −0.14 |
| the two theories | (26.77 − 26.86) × 300/250 | −0.11 |

Limits and warnings
No bar covers anharmonicity beyond the quasi-harmonic level or the functional's error.
With the force constants interpolated between the supercell's own wave vectors, S6 has imaginary modes down to 0.09i THz, which are left out of any sum that meets them. At q = (−9/29, −1/29, 4/29) in the conventional cell's reciprocal axes, interpolation gives 0.09i THz, and a supercell that holds that wave vector gives 0.49 THz. So that mode is an artefact of the interpolation.
No separate long-range electric term is added to the phonons, so the splitting of longitudinal from transverse optical modes is missing at Γ and rough near it.
Values above room temperature assume that the phase survives.

Wall time and hardware
The relaxation and the phonons at rest, under strain and at each volume, with their tests, in the learned potential, for S6 (40 atoms in the cell): 228 s on one H100 and 20 CPU cores, both shared with up to five other calculations.
